# A pull to the peak of the stress for F1-1: SrNb5Pt3

Its self-consistent runs, the preliminary ones and those for corrections included. Energies and band edges depend on the cutoff and k-points, and different programs and functionals share no zero
| Program | Functional | Cutoff (eV) | Cell | Å³/atom | k-points | Energy (eV) | Pressure (GPa) | Largest force (eV/Å) |
| --- | --- | --- | --- | --- | --- | --- | --- | --- |
| Our DFT code | r2scan+rvv10 | 500 | Sr4Nb20Pt12 | 18.615 | 31 | −255880.24262 | −0.001 | 0.0046 |
| Our DFT code | r2scan+rvv10 | 500 | Sr4Nb20Pt12 | 18.615 | 82 | −255880.25537 | −0.016 | 0.0452 |
| Our DFT code | r2scan+rvv10 | 500 | Sr4Nb20Pt12 | 18.696 | 68 | −255880.21446 | −0.616 | 0.0008 |
| Our DFT code | r2scan+rvv10 | 500 | Sr4Nb20Pt12 | 18.884 | 68 | −255880.16056 | −2.052 | 0.0009 |
| Our DFT code | r2scan+rvv10 | 500 | Sr4Nb20Pt12 | 18.884 | 68 | −255880.16304 | −2.077 | 0.0019 |
| Our DFT code | r2scan+rvv10 | 500 | Sr4Nb20Pt12 | 18.695 | 68 | −255880.18987 | −0.579 | 0.0010 |
| Our DFT code | r2scan+rvv10 | 500 | Sr4Nb20Pt12 | 18.695 | 68 | −255880.19508 | −0.588 | 0.0006 |
| Our DFT code | r2scan+rvv10 | 500 | Sr4Nb20Pt12 | 18.695 | 68 | −255880.18986 | −0.591 | 0.0020 |
| Our DFT code | r2scan+rvv10 | 500 | Sr4Nb20Pt12 | 18.681 | 68 | −255880.21495 | −0.498 | 0.0009 |
| Our DFT code | r2scan+rvv10 | 500 | Sr4Nb20Pt12 | 18.867 | 68 | −255879.79143 | −1.767 | 0.0007 |
| Our DFT code | r2scan+rvv10 | 500 | Sr4Nb20Pt12 | 18.862 | 68 | −255879.79145 | −1.726 | 0.0012 |
| Our DFT code | r2scan+rvv10 | 500 | Sr4Nb20Pt12 | 19.074 | 68 | −255878.65138 | −3.005 | 0.0067 |
| Our DFT code | r2scan+rvv10 | 500 | Sr4Nb20Pt12 | 19.059 | 68 | −255878.65200 | −2.895 | 0.0070 |
| Our DFT code | r2scan+rvv10 | 500 | Sr4Nb20Pt12 | 19.224 | 68 | −255877.27020 | −3.325 | 0.0065 |
| Our DFT code | r2scan+rvv10 | 500 | Sr4Nb20Pt12 | 19.135 | 68 | −255877.27895 | −2.735 | 0.0028 |
| Our DFT code | r2scan+rvv10 | 500 | Sr4Nb20Pt12 | 19.138 | 68 | −255877.27964 | −2.743 | 0.0043 |
| Our DFT code | r2scan+rvv10 | 500 | Sr4Nb20Pt12 | 18.964 | 68 | −255879.28927 | −2.355 | 0.0083 |
| Our DFT code | r2scan+rvv10 | 500 | Sr4Nb20Pt12 | 19.103 | 68 | −255877.95344 | −2.914 | 0.0049 |
| Our DFT code | r2scan+rvv10 | 500 | Sr4Nb20Pt12 | 19.122 | 68 | −255877.61120 | −2.866 | 0.0066 |
